# Thermodynamic integration for F1-1: Ca3Sc2P4O16

Its self-consistent runs, the preliminary ones and those for corrections included. Energies and band edges depend on the cutoff and k-points, and different programs and functionals share no zero
| Program | Functional | Cutoff (eV) | Cell | Å³/atom | k-points | Energy (eV) | Pressure (GPa) | Largest force (eV/Å) |
| --- | --- | --- | --- | --- | --- | --- | --- | --- |
| VASP | r2scan+rvv10 | 600 | Ca6Sc4P8O32 | 12.621 | 10 | −538.60625 | 0.013 | 0.0531 |
| VASP | r2scan+rvv10 | 600 | Ca12Sc8P16O64 | 13.810 | 3 | −1046.69803 | −3.772 | 8.1941 |
| VASP | r2scan+rvv10 | 600 | Ca12Sc8P16O64 | 15.734 | 3 | −1006.41116 | −0.589 | 13.4030 |
| VASP | r2scan+rvv10 | 600 | Ca12Sc8P16O64 | 13.485 | 3 | −1043.95759 | 0.214 | 12.2854 |
| VASP | r2scan+rvv10 | 600 | Ca12Sc8P16O64 | 13.035 | 3 | −1066.86156 | −0.994 | 10.5289 |
| VASP | r2scan+rvv10 | 600 | Ca12Sc8P16O64 | 13.717 | 3 | −1037.91651 | −2.535 | 10.3342 |
| VASP | r2scan+rvv10 | 600 | Ca12Sc8P16O64 | 13.419 | 3 | −1048.08731 | −3.651 | 10.1270 |
| VASP | r2scan+rvv10 | 600 | Ca12Sc8P16O64 | 14.903 | 3 | −1028.77736 | −5.186 | 9.9251 |
| VASP | r2scan+rvv10 | 600 | Ca12Sc8P16O64 | 13.874 | 3 | −1046.82152 | −3.511 | 9.0468 |
| VASP | r2scan+rvv10 | 600 | Ca12Sc8P16O64 | 13.837 | 3 | −1047.76485 | −3.736 | 8.6271 |
| VASP | r2scan+rvv10 | 600 | Ca12Sc8P16O64 | 13.755 | 3 | −1051.21350 | −2.616 | 10.9540 |
| VASP | r2scan+rvv10 | 600 | Ca12Sc8P16O64 | 13.270 | 3 | −1062.47874 | −0.768 | 7.6380 |
| VASP | r2scan+rvv10 | 600 | Ca12Sc8P16O64 | 13.166 | 3 | −1053.67477 | −2.349 | 12.8714 |
| VASP | r2scan+rvv10 | 600 | Ca12Sc8P16O64 | 13.844 | 3 | −1038.66980 | −2.443 | 10.9366 |
